# More states and competing phases in DFT: Si4SnPbO12

DFT here is VASP in r²SCAN+rVV10.

SiSnO4, as DFT relaxed it:
Pbcn; a 4.493, b 11.185, c 4.636, α 90.0, β 90.0, γ 90.0
Si 4c 0.500 0.935 0.750
Sn 4c 0.000 0.168 0.750
O 8d 0.220 0.679 0.102
O 8d 0.717 0.953 0.435
Si has 6 O at 1.76–1.80 Å; Sn has 6 O at 2.05–2.09 Å.

The relaxation of SiSnO4 on the coarser k-mesh, printed by the script:
step   energy/eV  volume/Å³  force/(eV/Å)  pressure/GPa  cycles
   1  -283.18869    229.406        0.1273          4.29       9
   2  -283.24199    233.013         0.006         0.061      17

VASP's OSZICAR for SiSnO4, on the final 5×5×2 k-mesh:
       N       E                     dE             d eps       ncg     rms          rms(c)
DAV:   1    -0.283407362568E+03   -0.28341E+03   -0.52001E+00  8000   0.309E+01    0.467E+00
DAV:   2    -0.283317764801E+03    0.89598E-01   -0.56704E-01  8328   0.145E+01    0.307E+00
DAV:   3    -0.283315807158E+03    0.19576E-02   -0.23369E-01  8352   0.529E+00    0.148E+00
DAV:   4    -0.283312796893E+03    0.30103E-02   -0.27448E-02  8200   0.355E+00    0.739E-01
DAV:   5    -0.283313862172E+03   -0.10653E-02   -0.19181E-03  8224   0.145E+00    0.293E-01
DAV:   6    -0.283312975784E+03    0.88639E-03   -0.17211E-03  8352   0.601E-01    0.167E-01
DAV:   7    -0.283312964219E+03    0.11565E-04   -0.27394E-04  7968   0.128E-01    0.839E-02
DAV:   8    -0.283312951360E+03    0.12859E-04   -0.56919E-06  4032   0.123E-01    0.624E-02
DAV:   9    -0.283312947087E+03    0.42723E-05   -0.99497E-05  6648   0.106E-01    0.148E-02
DAV:  10    -0.283312945697E+03    0.13903E-05   -0.24335E-06  3616   0.516E-02
   1 F= -.28331295E+03 E0= -.28331295E+03  d E =-.406671E-12

SiPbO4, as DFT relaxed it:
Pbcn; a 4.681, b 11.537, c 4.699, α 90.0, β 90.0, γ 90.0
Si 4c 0.500 0.436 0.250
Pb 4c 0.000 0.336 0.750
O 8d 0.707 0.457 0.560
O 8d 0.717 0.325 0.113
Si has 6 O at 1.76–1.81 Å; Pb has 6 O at 2.15–2.21 Å.

The relaxation of SiPbO4 on the coarser k-mesh, printed by the script:
step   energy/eV  volume/Å³  force/(eV/Å)  pressure/GPa  cycles
   1  -396.98621    247.143        0.3231          5.56       8
   2  -397.13501    253.333        0.0119         0.326      22
   3  -397.13526    253.744        0.0038        -0.025      13

VASP's OSZICAR for SiPbO4, on the final 5×5×2 k-mesh:
       N       E                     dE             d eps       ncg     rms          rms(c)
DAV:   1    -0.397288478069E+03   -0.39729E+03   -0.54141E+00  6536   0.215E+01    0.328E+00
DAV:   2    -0.397254216962E+03    0.34261E-01   -0.37483E-01  7808   0.757E+00    0.283E+00
DAV:   3    -0.397255432453E+03   -0.12155E-02   -0.75828E-02  7688   0.179E+00    0.165E+00
DAV:   4    -0.397256885934E+03   -0.14535E-02   -0.17997E-02  8008   0.155E+00    0.320E-01
DAV:   5    -0.397254752251E+03    0.21337E-02   -0.41258E-03  7592   0.923E-01    0.213E-01
DAV:   6    -0.397254828117E+03   -0.75867E-04   -0.28303E-03  7880   0.299E-01    0.108E-01
DAV:   7    -0.397254787155E+03    0.40962E-04   -0.14226E-04  7304   0.132E-01    0.601E-02
DAV:   8    -0.397254780391E+03    0.67636E-05   -0.10030E-04  6520   0.906E-02    0.185E-02
DAV:   9    -0.397254779030E+03    0.13617E-05   -0.14175E-05  3680   0.361E-02
   1 F= -.39725478E+03 E0= -.39725478E+03  d E =-.503254E-64

Si2PbO6, as DFT relaxed it:
P1; a 5.283, b 8.329, c 12.635, α 90.5, β 96.3, γ 90.6
Si 0.291 0.903 0.016
Si 0.224 0.501 0.508
Si 0.309 0.248 0.943
Si 0.152 0.156 0.444
Si 0.737 0.660 0.548
Si 0.798 0.748 0.055
Si 0.661 0.006 0.483
Si 0.825 0.407 0.985
Pb 0.127 0.592 0.786
Pb 0.605 0.317 0.711
Pb 0.723 0.091 0.213
Pb 0.233 0.812 0.285
O 0.187 0.348 0.427
O 0.272 0.054 0.935
O 0.033 0.795 0.986
O 0.768 0.576 0.662
O 0.898 0.133 0.507
O 0.285 0.328 0.827
O 0.798 0.469 0.864
O 0.405 0.092 0.519
O 0.258 0.448 0.630
O 0.529 0.793 0.987
O 0.510 0.911 0.755
O 0.729 0.928 0.792
O 0.810 0.554 0.070
O 0.724 0.853 0.560
O 0.475 0.599 0.477
O 0.328 0.959 0.139
O 0.596 0.280 0.005
O 0.616 0.952 0.360
O 0.113 0.063 0.332
O 0.097 0.319 0.016
O 0.833 0.837 0.169
O 0.980 0.620 0.482
O 0.655 0.460 0.283
O 0.452 0.472 0.230
Si has 4 O at 1.60–1.65 Å; Pb has 4 O at 2.28–2.46 Å; O–O contacts of 1.21 Å.

The relaxation of Si2PbO6 on the coarser k-mesh, printed by the script:
step   energy/eV  volume/Å³  force/(eV/Å)  pressure/GPa  cycles
   1  -513.74428    559.642        0.4276         1.216      20
   2  -513.73891    548.516        0.4378         1.727      11
   3    -513.801    554.815        0.0654         -0.04      14
   4  -513.80471    554.335        0.0508        -0.094      13
   5  -513.80761    552.852        0.1114        -0.059      11
   6   -513.8062    550.822        0.2559        -0.109      13
   7  -513.80897    552.039        0.0498         0.015      12
   8  -513.80958    552.376         0.056        -0.046      14
   9  -513.80964     552.81        0.1192        -0.046      12
  10  -513.81024    552.453        0.1108        -0.036      15
  11   -513.8105    553.107        0.0458        -0.049      13
  12  -513.81074    552.904        0.0475        -0.027      12
  13  -513.81093    552.567        0.0134        -0.007      12

VASP's OSZICAR for Si2PbO6, on the final 5×3×2 k-mesh:
       N       E                     dE             d eps       ncg     rms          rms(c)
DAV:   1     0.473960419988E+04    0.47396E+04   -0.11056E+05 12524   0.208E+03
DAV:   2     0.808299648417E+03   -0.39313E+04   -0.35426E+04 12880   0.936E+02
DAV:   3    -0.353322652334E+03   -0.11616E+04   -0.10553E+04 13840   0.497E+02
DAV:   4    -0.606296480347E+03   -0.25297E+03   -0.24812E+03 19260   0.289E+02
DAV:   5    -0.618010196317E+03   -0.11714E+02   -0.11587E+02 19176   0.693E+01
DAV:   6    -0.618458987901E+03   -0.44879E+00   -0.44692E+00 19464   0.130E+01    0.444E+01
DAV:   7    -0.522528372266E+03    0.95931E+02   -0.21648E+01 18128   0.370E+01    0.328E+01
DAV:   8    -0.514319724709E+03    0.82086E+01   -0.84408E+01 19200   0.451E+01    0.174E+01
DAV:   9    -0.513745296523E+03    0.57443E+00   -0.90283E+00 19032   0.196E+01    0.111E+01
DAV:  10    -0.513853505212E+03   -0.10821E+00   -0.15111E+00 18064   0.662E+00    0.319E+00
DAV:  11    -0.513789840257E+03    0.63665E-01   -0.76621E-01 19168   0.444E+00    0.157E+00
DAV:  12    -0.513809090317E+03   -0.19250E-01   -0.19589E-01 18992   0.268E+00    0.987E-01
DAV:  13    -0.513805291630E+03    0.37987E-02   -0.26642E-02 17352   0.137E+00    0.785E-01
DAV:  14    -0.513812443782E+03   -0.71522E-02   -0.28802E-02 18376   0.966E-01    0.307E-01
DAV:  15    -0.513812432628E+03    0.11154E-04   -0.52378E-03 17168   0.630E-01    0.124E-01
DAV:  16    -0.513812696081E+03   -0.26345E-03   -0.25411E-03 18320   0.202E-01    0.711E-02
DAV:  17    -0.513812817390E+03   -0.12131E-03   -0.38120E-04 16808   0.107E-01    0.328E-02
DAV:  18    -0.513812857450E+03   -0.40059E-04   -0.42685E-05 11360   0.527E-02    0.210E-02
DAV:  19    -0.513812852597E+03    0.48525E-05   -0.40712E-05 10800   0.478E-02
   1 F= -.51381285E+03 E0= -.51381285E+03  d E =-.404135E-63  mag=     4.0000

Si2SnO6, as DFT relaxed it:
C2/c; a 9.668, b 8.887, c 5.337, α 90.0, β 109.7, γ 90.0
Si 8f 0.802 0.584 0.264
Sn 4e 0.000 0.891 0.250
O 8f 0.859 0.508 0.041
O 8f 0.852 0.756 0.307
O 8f 0.620 0.430 0.648
Si has 4 O at 1.60–1.67 Å; Sn has 6 O at 1.97–2.14 Å.

The relaxation of Si2SnO6 on the coarser k-mesh, printed by the script:
step   energy/eV  volume/Å³  force/(eV/Å)  pressure/GPa  cycles
   1   -199.8766    218.743        0.1078        -1.116      10
   2    -199.891    215.632        0.0204          0.01      10
   3  -199.89133    215.911         0.009         0.085      13

VASP's OSZICAR for Si2SnO6, on the final 5×4×4 k-mesh:
       N       E                     dE             d eps       ncg     rms          rms(c)
DAV:   1    -0.199903371414E+03   -0.19990E+03   -0.39900E+00  8020   0.232E+01    0.478E+00
DAV:   2    -0.199895620216E+03    0.77512E-02   -0.33043E-01  8452   0.514E+00    0.381E+00
DAV:   3    -0.199900563886E+03   -0.49437E-02   -0.14258E-01  8300   0.326E+00    0.943E-01
DAV:   4    -0.199890956601E+03    0.96073E-02   -0.42682E-02  8092   0.194E+00    0.398E-01
DAV:   5    -0.199891340828E+03   -0.38423E-03   -0.43115E-03  8204   0.607E-01    0.744E-02
DAV:   6    -0.199891339144E+03    0.16835E-05   -0.19615E-04  7572   0.374E-01    0.459E-02
DAV:   7    -0.199891348382E+03   -0.92377E-05   -0.15564E-05  4380   0.135E-01    0.162E-02
DAV:   8    -0.199891352163E+03   -0.37805E-05   -0.34845E-05  5308   0.949E-02
   1 F= -.19989135E+03 E0= -.19989135E+03  d E =-.369107E-21

Si3Pb2O9, as DFT relaxed it:
P-6c2; a 6.697, b 6.697, c 9.986, α 90.0, β 90.0, γ 120.0
Si 6k 0.375 0.434 0.750
Pb 2a 0.000 0.000 0.500
Pb 2e 0.667 0.333 0.500
O 12l 0.923 0.619 0.615
O 6k 0.577 0.874 0.250
Si has 4 O at 1.62–1.63 Å; Pb has 6 O at 2.15–2.60 Å.

The relaxation of Si3Pb2O9 on the coarser k-mesh, printed by the script:
step   energy/eV  volume/Å³  force/(eV/Å)  pressure/GPa  cycles
   1  -444.09266    382.389        0.2832         2.455       7
   2  -444.16364    387.934        0.0224         0.071      14

VASP's OSZICAR for Si3Pb2O9, on the final 4×4×3 k-mesh:
       N       E                     dE             d eps       ncg     rms          rms(c)
DAV:   1    -0.444161584460E+03   -0.44416E+03   -0.48728E+00  3088   0.177E+01    0.464E+00
DAV:   2    -0.444167461269E+03   -0.58768E-02   -0.34758E-01  3696   0.435E+00    0.403E+00
DAV:   3    -0.444177435330E+03   -0.99741E-02   -0.17234E-01  3352   0.251E+00    0.185E+00
DAV:   4    -0.444162859691E+03    0.14576E-01   -0.53535E-02  3848   0.180E+00    0.197E-01
DAV:   5    -0.444163030829E+03   -0.17114E-03   -0.35989E-03  3456   0.427E-01    0.450E-02
DAV:   6    -0.444163009097E+03    0.21732E-04   -0.16678E-04  3736   0.116E-01    0.255E-02
DAV:   7    -0.444163008604E+03    0.49323E-06   -0.20469E-05  2080   0.379E-02
   1 F= -.44416301E+03 E0= -.44416301E+03  d E =-.451079E-15

Si3SnPbO9, as DFT relaxed it:
P-6c2; a 6.611, b 6.611, c 9.883, α 90.0, β 90.0, γ 120.0
Si 6k 0.719 0.616 0.250
Sn 2a 0.000 0.000 0.000
Pb 2c 0.333 0.667 0.000
O 6k 0.917 0.537 0.250
O 12l 0.730 0.754 0.113
Si has 4 O at 1.61–1.63 Å; Sn has 6 O at 2.04 Å; Pb has 6 O at 2.64 Å.

The relaxation of Si3SnPbO9 on the coarser k-mesh, printed by the script:
step   energy/eV  volume/Å³  force/(eV/Å)  pressure/GPa  cycles
   1  -387.70227    370.419         0.158         1.865      10
   2    -387.728    374.058        0.0068         0.049      13

VASP's OSZICAR for Si3SnPbO9, on the final 4×4×3 k-mesh:
       N       E                     dE             d eps       ncg     rms          rms(c)
DAV:   1    -0.387886628223E+03   -0.38789E+03   -0.57058E+00  4048   0.308E+01    0.595E+00
DAV:   2    -0.387733514876E+03    0.15311E+00   -0.71046E-01  4120   0.143E+01    0.387E+00
DAV:   3    -0.387732048960E+03    0.14659E-02   -0.29544E-01  4224   0.566E+00    0.170E+00
DAV:   4    -0.387727903158E+03    0.41458E-02   -0.55994E-02  4224   0.319E+00    0.717E-01
DAV:   5    -0.387728670758E+03   -0.76760E-03   -0.58571E-03  4200   0.153E+00    0.295E-01
DAV:   6    -0.387728132075E+03    0.53868E-03   -0.10863E-03  4192   0.488E-01    0.172E-01
DAV:   7    -0.387728068526E+03    0.63548E-04   -0.30780E-04  3880   0.152E-01    0.677E-02
DAV:   8    -0.387728040366E+03    0.28160E-04   -0.10280E-04  3240   0.155E-01    0.203E-02
DAV:   9    -0.387728043771E+03   -0.34051E-05   -0.42752E-05  2368   0.489E-02
   1 F= -.38772804E+03 E0= -.38772804E+03  d E =-.262446-101

Si2SnPbO7, as DFT relaxed it:
P-1; a 6.534, b 6.622, c 7.234, α 86.6, β 65.7, γ 79.4
Si 2i 0.653 0.127 0.135
Si 2i 0.216 0.618 0.258
Sn 2i 0.073 0.148 0.286
Pb 2i 0.644 0.711 0.388
O 2i 0.795 0.913 0.012
O 2i 0.752 0.174 0.299
O 2i 0.393 0.098 0.283
O 2i 0.606 0.473 0.646
O 2i 0.049 0.459 0.270
O 2i 0.340 0.693 0.028
O 2i 0.947 0.167 0.609
Si has 4 O at 1.60–1.68 Å; Sn has 6 O at 2.00–2.19 Å; Pb has 5 O at 2.31–2.68 Å.

The relaxation of Si2SnPbO7 on the coarser k-mesh, printed by the script:
step   energy/eV  volume/Å³  force/(eV/Å)  pressure/GPa  cycles
   1  -328.89084    277.549        0.3219         2.391      10
   2  -328.92971    280.279        0.0318         0.043      12

VASP's OSZICAR for Si2SnPbO7, on the final 4×4×4 k-mesh:
       N       E                     dE             d eps       ncg     rms          rms(c)
DAV:   1    -0.329130984428E+03   -0.32913E+03   -0.44055E+00 15056   0.388E+01    0.538E+00
DAV:   2    -0.328929928314E+03    0.20106E+00   -0.83141E-01 15400   0.215E+01    0.299E+00
DAV:   3    -0.328932996190E+03   -0.30679E-02   -0.32642E-01 15408   0.738E+00    0.178E+00
DAV:   4    -0.328930708489E+03    0.22877E-02   -0.52375E-02 15408   0.337E+00    0.106E+00
DAV:   5    -0.328932113552E+03   -0.14051E-02   -0.81776E-03 15400   0.227E+00    0.273E-01
DAV:   6    -0.328931063803E+03    0.10497E-02   -0.20054E-03 15408   0.995E-01    0.218E-01
DAV:   7    -0.328931009517E+03    0.54287E-04   -0.46645E-04 15400   0.159E-01    0.937E-02
DAV:   8    -0.328930943108E+03    0.66409E-04   -0.19536E-04 11568   0.267E-01    0.294E-02
DAV:   9    -0.328930945388E+03   -0.22793E-05   -0.64400E-05 11864   0.684E-02
   1 F= -.32893095E+03 E0= -.32893095E+03  d E =-.183969E-19

Si4SnPbO11, as DFT relaxed it:
P-1; a 6.895, b 7.801, c 9.725, α 90.4, β 110.2, γ 112.4
Si 2i 0.478 0.784 0.270
Si 2i 0.692 0.853 0.044
Si 2i 0.952 0.638 0.181
Si 2i 0.241 0.410 0.579
Sn 2i 0.224 0.784 0.739
Pb 2i 0.719 0.883 0.669
O 2i 0.131 0.948 0.848
O 2i 0.122 0.581 0.853
O 2i 0.306 0.633 0.607
O 2i 0.223 0.763 0.235
O 2i 0.832 0.726 0.042
O 2i 0.505 0.749 0.116
O 2i 0.354 0.008 0.634
O 2i 0.899 0.695 0.591
O 2i 0.900 0.699 0.321
O 2i 0.565 0.873 0.875
O 2i 0.474 0.373 0.629
Si has 4 O at 1.58–1.65 Å; Sn has 6 O at 1.99–2.09 Å; Pb has 7 O at 2.50–3.00 Å.

The relaxation of Si4SnPbO11 on the coarser k-mesh, printed by the script:
step   energy/eV  volume/Å³  force/(eV/Å)  pressure/GPa  cycles
   1  -445.43627    459.472        0.2582           1.8      10
   2  -445.44852    450.321        0.2751         2.467      13
   3  -445.51993    445.975        0.3003         0.403      13
   4  -445.50306     454.08        0.2448        -0.878      13
   5  -445.54045    451.658        0.1088        -0.132      13
   6   -445.5485    447.775        0.0709        -0.077      11
   7  -445.55211    447.906        0.0209        -0.032      12

VASP's OSZICAR for Si4SnPbO11, on the final 4×3×3 k-mesh:
       N       E                     dE             d eps       ncg     rms          rms(c)
DAV:   1    -0.445752062034E+03   -0.44575E+03   -0.66089E+00 11280   0.300E+01    0.665E+00
DAV:   2    -0.445564517963E+03    0.18754E+00   -0.83858E-01 11528   0.154E+01    0.448E+00
DAV:   3    -0.445563032182E+03    0.14858E-02   -0.39271E-01 11552   0.621E+00    0.191E+00
DAV:   4    -0.445556081804E+03    0.69504E-02   -0.80286E-02 11552   0.386E+00    0.854E-01
DAV:   5    -0.445557019823E+03   -0.93802E-03   -0.92114E-03 11432   0.177E+00    0.361E-01
DAV:   6    -0.445556308456E+03    0.71137E-03   -0.15152E-03 11552   0.543E-01    0.202E-01
DAV:   7    -0.445556221884E+03    0.86572E-04   -0.34159E-04 10240   0.158E-01    0.914E-02
DAV:   8    -0.445556179236E+03    0.42648E-04   -0.23688E-04  9224   0.183E-01    0.353E-02
DAV:   9    -0.445556184901E+03   -0.56652E-05   -0.57600E-05  6696   0.584E-02
   1 F= -.44555618E+03 E0= -.44555618E+03  d E =-.119981-115

Si6SnPb2O18, as DFT relaxed it:
C2/m; a 16.662, b 8.119, c 8.941, α 90.0, β 122.4, γ 90.0
Si 4g 0.500 0.166 0.000
Si 4h 0.500 0.165 0.500
Si 8j 0.167 0.833 0.672
Si 8j 0.167 0.833 0.162
Sn 4i 0.165 0.500 0.915
Pb 4i 0.496 0.500 0.747
Pb 4i 0.332 0.000 0.582
O 4i 0.287 0.500 0.900
O 4i 0.045 0.500 0.937
O 4i 0.374 0.500 0.770
O 4i 0.123 0.000 0.733
O 8j 0.062 0.814 0.953
O 8j 0.273 0.820 0.886
O 8j 0.106 0.681 0.718
O 8j 0.396 0.187 0.788
O 8j 0.063 0.812 0.458
O 8j 0.229 0.688 0.626
O 4i 0.457 0.000 0.564
O 4i 0.208 0.000 0.602
Si has 6 O at 1.75–1.80 Å; Sn has 6 O at 2.09–2.11 Å; Pb has 6 O at 2.17–2.19 Å.

The relaxation of Si6SnPb2O18 on the coarser k-mesh, printed by the script:
step   energy/eV  volume/Å³  force/(eV/Å)  pressure/GPa  cycles
   1  -713.60255    499.099        0.3371         5.055       8
   2  -713.83737    509.557        0.0163         0.329      12
   3  -713.83805     510.34        0.0044        -0.161      15

VASP's OSZICAR for Si6SnPb2O18, on the final 4×3×4 k-mesh:
       N       E                     dE             d eps       ncg     rms          rms(c)
DAV:   1    -0.713908935163E+03   -0.71391E+03   -0.10773E+01 15030   0.235E+01    0.622E+00
DAV:   2    -0.713870790094E+03    0.38145E-01   -0.10681E+00 16200   0.743E+00    0.528E+00
DAV:   3    -0.713863064712E+03    0.77254E-02   -0.34952E-01 16040   0.398E+00    0.132E+00
DAV:   4    -0.713852359764E+03    0.10705E-01   -0.85534E-02 15840   0.256E+00    0.880E-01
DAV:   5    -0.713852221235E+03    0.13853E-03   -0.64358E-03 15760   0.723E-01    0.330E-01
DAV:   6    -0.713852101204E+03    0.12003E-03   -0.74094E-04 14790   0.127E-01    0.107E-01
DAV:   7    -0.713852066405E+03    0.34799E-04   -0.11919E-04 11270   0.664E-02    0.297E-02
DAV:   8    -0.713852058240E+03    0.81648E-05   -0.19452E-05  7490   0.674E-02
   1 F= -.71385206E+03 E0= -.71385206E+03  d E =-.132555E-72

Si6Sn2PbO18, as DFT relaxed it:
P-1; a 8.949, b 9.419, c 9.471, α 71.8, β 61.8, γ 90.0
Si 2i 0.071 0.459 0.690
Si 2i 0.930 0.707 0.974
Si 2i 0.267 0.878 0.642
Si 2i 0.404 0.624 0.359
Si 2i 0.412 0.789 0.021
Si 2i 0.260 0.047 0.314
Sn 2i 0.693 0.581 0.831
Sn 2i 0.640 0.749 0.498
Pb 2i 0.037 0.917 0.166
O 2i 0.896 0.502 0.697
O 2i 0.764 0.658 0.966
O 2i 0.438 0.825 0.639
O 2i 0.572 0.669 0.364
O 2i 0.112 0.303 0.641
O 2i 0.913 0.863 0.025
O 2i 0.948 0.579 0.122
O 2i 0.234 0.590 0.544
O 2i 0.386 0.753 0.211
O 2i 0.100 0.750 0.788
O 2i 0.411 0.464 0.315
O 2i 0.234 0.038 0.683
O 2i 0.243 0.835 0.014
O 2i 0.083 0.998 0.323
O 2i 0.445 0.629 0.981
O 2i 0.256 0.207 0.354
O 2i 0.288 0.917 0.453
O 2i 0.580 0.917 0.878
Si has 4 O at 1.60–1.67 Å; Sn has 6 O at 1.97–2.14 Å; Pb has 6 O at 2.06–2.28 Å.

The relaxation of Si6Sn2PbO18 on the coarser k-mesh, printed by the script:
step   energy/eV  volume/Å³  force/(eV/Å)  pressure/GPa  cycles
   1  -656.16747    651.826        0.4513          2.82      10
   2  -656.28392    656.537        0.0776        -0.049      13
   3  -656.24328    661.809        0.1359         -0.85      14
   4  -656.30087    658.229        0.0349          0.05      15

VASP's OSZICAR for Si6Sn2PbO18, on the final 3×3×3 k-mesh:
       N       E                     dE             d eps       ncg     rms          rms(c)
DAV:   1    -0.656277907010E+03   -0.65628E+03   -0.10052E+01 12633   0.270E+01    0.647E+00
DAV:   2    -0.656319021851E+03   -0.41115E-01   -0.12777E+00 13272   0.986E+00    0.578E+00
DAV:   3    -0.656299798035E+03    0.19224E-01   -0.23476E-01 13263   0.522E+00    0.254E+00
DAV:   4    -0.656302265618E+03   -0.24676E-02   -0.50874E-02 13272   0.189E+00    0.578E-01
DAV:   5    -0.656303135094E+03   -0.86948E-03   -0.61142E-03 13269   0.855E-01    0.576E-01
DAV:   6    -0.656302387906E+03    0.74719E-03   -0.41392E-03 13272   0.664E-01    0.165E-01
DAV:   7    -0.656302475100E+03   -0.87194E-04   -0.72197E-04 12867   0.215E-01    0.658E-02
DAV:   8    -0.656302457354E+03    0.17746E-04   -0.77632E-05  7485   0.933E-02    0.480E-02
DAV:   9    -0.656302450657E+03    0.66973E-05   -0.41598E-05  6711   0.658E-02
   1 F= -.65630245E+03 E0= -.65630245E+03  d E =-.147237E-90

Si3SnPbO10, as DFT relaxed it:
P-1; a 4.505, b 7.305, c 9.291, α 71.5, β 89.0, γ 89.7
Si 2i 0.999 0.501 0.243
Si 2i 0.002 0.108 0.345
Si 2i 0.002 0.894 0.149
Sn 2i 0.501 0.275 0.056
Pb 2i 0.501 0.728 0.443
O 2i 0.228 0.072 0.198
O 2i 0.794 0.300 0.223
O 2i 0.782 0.065 0.513
O 2i 0.792 0.702 0.123
O 2i 0.739 0.500 0.909
O 2i 0.198 0.303 0.366
O 2i 0.791 0.933 0.296
O 2i 0.801 0.301 0.734
O 2i 0.781 0.073 0.015
O 2i 0.750 0.500 0.400
Si has 6 O at 1.74–1.83 Å; Sn has 6 O at 2.05–2.10 Å; Pb has 6 O at 2.11–2.21 Å.

The relaxation of Si3SnPbO10 on the coarser k-mesh, printed by the script:
step   energy/eV  volume/Å³  force/(eV/Å)  pressure/GPa  cycles
   1  -397.23852    284.223        0.5358         4.874       8
   2  -397.34956    289.493        0.0159         0.395      13
   3  -397.34958    290.107        0.0175        -0.244      20
   4  -397.34993    289.881        0.0068        -0.175      18

VASP's OSZICAR for Si3SnPbO10, on the final 5×4×3 k-mesh:
       N       E                     dE             d eps       ncg     rms          rms(c)
DAV:   1    -0.397465578189E+03   -0.39747E+03   -0.64205E+00 16268   0.283E+01    0.486E+00
DAV:   2    -0.397388870587E+03    0.76708E-01   -0.64684E-01 16932   0.108E+01    0.358E+00
DAV:   3    -0.397384008694E+03    0.48619E-02   -0.25839E-01 16988   0.512E+00    0.130E+00
DAV:   4    -0.397378415676E+03    0.55930E-02   -0.51591E-02 16572   0.351E+00    0.683E-01
DAV:   5    -0.397379080189E+03   -0.66451E-03   -0.44578E-03 16588   0.123E+00    0.317E-01
DAV:   6    -0.397378691421E+03    0.38877E-03   -0.10192E-03 16388   0.282E-01    0.127E-01
DAV:   7    -0.397378681139E+03    0.10282E-04   -0.21770E-04 15796   0.113E-01    0.609E-02
DAV:   8    -0.397378669050E+03    0.12089E-04   -0.14820E-05  8228   0.116E-01    0.201E-02
DAV:   9    -0.397378669172E+03   -0.12134E-06   -0.55929E-05 11588   0.615E-02
   1 F= -.39737867E+03 E0= -.39737867E+03  d E =-.145409E-28
